# A search for the easiest sulfiding for F1-1: Ca3Sc2P4O16

Its self-consistent runs, the preliminary ones and those for corrections included. Energies and band edges depend on the cutoff and k-points, and different programs and functionals share no zero
| Program | Functional | Cutoff (eV) | Cell | Å³/atom | k-points | Energy (eV) | Pressure (GPa) | Largest force (eV/Å) |
| --- | --- | --- | --- | --- | --- | --- | --- | --- |
| VASP | r2scan+rvv10 (spin) | 500 | Ca3P2O8 | 11.381 | 7 | −140.33340 |  | 0.0481 |
| VASP | r2scan+rvv10 | 600 | Ca3P2O8 | 11.227 | 5 | −140.37692 | −0.016 | 0.0044 |
| VASP | r2scan+rvv10 | 600 | Ca3P2O8 | 11.227 | 28 | −140.37695 | −0.003 | 0.0039 |
| VASP | r2scan+rvv10 (spin) | 500 | Sc2P2O8 | 10.511 | 9 | −129.69092 |  | 0.0733 |
| VASP | r2scan+rvv10 | 600 | Sc2P2O8 | 10.378 | 6 | −129.72901 | 0.046 | 0.0014 |
| VASP | r2scan+rvv10 | 600 | Sc2P2O8 | 10.378 | 27 | −129.72899 | 0.070 | 0.0018 |
| VASP | r2scan+rvv10 | 600 | S1H2 | 650.000 | 1 | −14.82476 | −0.001 | 0.0001 |
| VASP | r2scan+rvv10 | 600 | O1H2 | 650.000 | 1 | −15.06425 | −0.002 | 0.0013 |
| VASP | r2scan+rvv10 | 600 | O1H2 | 650.000 | 1 | −15.06427 | −0.002 | 0.0012 |
| VASP | r2scan+rvv10 (spin) | 500 | Ca8P8O28 | 13.159 | 6 | −459.49653 |  | 0.1061 |
| VASP | r2scan+rvv10 | 600 | Ca8P8O28 | 12.772 | 4 | −459.72904 | 0.007 | 0.0116 |
| VASP | r2scan+rvv10 | 600 | Ca8P8O28 | 12.772 | 14 | −459.73049 | 0.012 | 0.0111 |
| VASP | r2scan+rvv10 (spin) | 500 | Ca4P4S12 | 22.424 | 6 | −201.29521 |  | 0.0747 |
| VASP | r2scan+rvv10 | 600 | Ca4P4S12 | 21.623 | 5 | −201.40286 | 0.061 | 0.0146 |
| VASP | r2scan+rvv10 | 600 | Ca4P4S12 | 21.623 | 20 | −201.40225 | 0.136 | 0.0149 |
| VASP | r2scan+rvv10 (spin) | 500 | Ca10P6S1O24 | 13.073 | 3 | −446.27293 |  | 0.2067 |
| VASP | r2scan+rvv10 | 600 | Ca10P6S1O24 | 12.675 | 3 | −446.58771 | 0.026 | 0.0142 |
| VASP | r2scan+rvv10 | 600 | Ca10P6S1O24 | 12.675 | 14 | −446.58643 | 0.084 | 0.0136 |
